# Phonons of Li in DFT: Li20Zr2Ti

Calculated with VASP (r²SCAN+rVV10) and phonopy.

## The displacements

| Run | Atom | Displacement (Å) | Energy above the undisplaced cell (meV) | Restoring force over displacement (eV/Å²) | Electronic steps |
| --- | --- | --- | --- | --- | --- |
| 1 | Li 1 | 0.0000 0.0137 −0.0146 | −0.62 | 2.050 | 12 |
| 2 | Li 33 | 0.0000 0.0137 −0.0146 | −0.49 | 1.210 | 12 |
| 3 | Li 1 | −0.0000 −0.0137 0.0146 | −0.43 | 0.531 | 12 |
| 4 | Li 33 | −0.0000 −0.0137 0.0146 | −0.49 | 1.210 | 12 |

## The run that the report quotes

```
DAV:   6    -0.195154730678E+03   -0.16791E-02   -0.10581E-05  2432   0.303E-02    0.726E-03
DAV:   7    -0.195154603581E+03    0.12710E-03   -0.14138E-06  1624   0.439E-03    0.763E-03
DAV:   8    -0.195154436480E+03    0.16710E-03   -0.11075E-07  1456   0.246E-03    0.141E-03
DAV:   9    -0.195154486984E+03   -0.50505E-04   -0.39568E-08  1384   0.128E-03    0.937E-04
DAV:  10    -0.195154472960E+03    0.14025E-04   -0.15717E-08  1360   0.109E-03    0.102E-04
DAV:  11    -0.195154474792E+03   -0.18327E-05   -0.57374E-09  1336   0.485E-04    0.256E-05
DAV:  12    -0.195154475951E+03   -0.11589E-05   -0.23975E-09  1328   0.413E-04
   1 F= -.19515448E+03 E0= -.19511301E+03  d E =-.829357E-01
```

```
  FREE ENERGIE OF THE ION-ELECTRON SYSTEM (eV)
  ---------------------------------------------------
  free  energy   TOTEN  =      -195.15447595 eV

  energy  without entropy=     -195.07154030  energy(sigma->0) =     -195.11300812
 POSITION                                       TOTAL-FORCE (eV/Angst)
 -----------------------------------------------------------------------------------
      0.00000      5.34899     -5.08040        -0.000000     -0.017111      0.032063
      3.08035      8.89221      2.54023        -0.000034      0.000450     -0.018500
      0.00000      8.89221      2.54023         0.000000      0.011854     -0.005057
     -3.08035      8.89221      2.54023         0.000034      0.000450     -0.018500
     -4.62053      6.22455      2.54023         0.007521     -0.000961     -0.005517
      4.62053      6.22455      2.54023        -0.007521     -0.000961     -0.005517
      1.54018      6.22455      2.54023         0.009599     -0.005363     -0.004934
     -1.54018      6.22455      2.54023        -0.009599     -0.005363     -0.004934
     -3.08035      3.55688      2.54023        -0.000240      0.012274     -0.005055
     -0.00000      7.11377     10.14625        -0.000000      0.000216     -0.018167
      3.08035      3.55688      2.54023         0.000240      0.012274     -0.005055
     -0.00000      3.55688      2.54023         0.000000      0.000167     -0.018199
     -1.54018      8.00299     -5.06579         0.007329     -0.000759     -0.005511
      1.54018     11.55987      2.54023        -0.009580     -0.005376     -0.004945
     -1.54018     11.55987      2.54023         0.009580     -0.005376     -0.004945
      1.54018      8.00299     -5.06579        -0.007329     -0.000759     -0.005511
      0.00000      7.11377     -2.54023        -0.000000     -0.000873      0.016264
      3.08035     10.67065      5.06579        -0.000214     -0.011285      0.004438
     -0.00000     10.67065      5.06579        -0.000000     -0.000030      0.017611
     -3.08035     10.67065      5.06579         0.000214     -0.011285      0.004438
     -4.62053      8.00299      5.06579         0.006892      0.007430     -0.000481
      4.62053      8.00299      5.06579        -0.006892      0.007430     -0.000481
      1.54018      8.00299      5.06579         0.009556      0.005697      0.004353
     -1.54018      8.00299      5.06579        -0.009556      0.005697      0.004353
     -3.08035      5.33533      5.06579         0.000182     -0.000242      0.017648
     -0.00000      8.89221     12.67182        -0.000000     -0.012884      0.005447
      3.08035      5.33533      5.06579        -0.000182     -0.000242      0.017648
     -0.00000      5.33533      5.06579        -0.000000     -0.011657      0.004424
     -1.54018      2.66766      5.06579         0.009754      0.005558      0.004251
      1.54018      6.22455     12.67182        -0.009599      0.005568      0.004362
     -1.54018      6.22455     12.67182         0.009599      0.005568      0.004362
      1.54018      2.66766      5.06579        -0.009754      0.005558      0.004251
      0.00000      5.33533      0.00000        -0.000000     -0.000091      0.000188
     -3.08035      5.33533      0.00000         0.000206      0.000207     -0.000497
     -0.00000      8.89221      7.60602        -0.000000      0.000305     -0.000602
      3.08035      5.33533      0.00000        -0.000206      0.000207     -0.000497
      1.54018      2.66766      0.00000        -0.000158      0.000094     -0.000500
     -1.54018      2.66766      0.00000         0.000158      0.000094     -0.000500
      1.54018      6.22455      7.60602        -0.000068      0.000173     -0.000356
     -1.54018      6.22455      7.60602         0.000068      0.000173     -0.000356
     -3.08035      3.55688      7.60602        -0.001157     -0.000427      0.000622
      0.00000      0.00000      0.00000         0.000000      0.004320     -0.005939
      3.08035      3.55688      7.60602         0.001157     -0.000427      0.000622
      0.00000      3.55688      7.60602        -0.000000      0.000397     -0.000498
     -1.54018      8.00299      0.00000         0.000047      0.000072     -0.000303
     -4.62053      8.00299      0.00000         0.001483     -0.000416     -0.002842
      4.62053      8.00299     -0.00000        -0.001483     -0.000416     -0.002842
      1.54018      8.00299      0.00000        -0.000047      0.000072     -0.000303
 -----------------------------------------------------------------------------------
    total drift:                                0.000000     -0.009853      0.017967
```

## Frequencies at the wave vectors that the supercell holds, in THz

(0.000, −0.250, −0.250): 2.84 3.26 4.32 5.32 5.47 6.65 7.13 8.07 9.03

(0.000, 0.500, 0.500): 4.45 4.46 4.91 5.95 7.10 8.32 9.68 9.97 10.16

(−0.250, −0.250, 0.250): 4.98 6.02 6.62 7.24 7.77 8.25 8.63 9.62 9.63

Further known sources of error: the PAW files or their frozen cores.
